# Phonons of Sc3AlO6 in DFT: YScAl16Hg2O28

Calculated with VASP (r²SCAN+rVV10) and phonopy.

## The displacements

| Run | Atom | Displacement (Å) | Energy above the undisplaced cell (meV) | Restoring force over displacement (eV/Å²) | Electronic steps |
| --- | --- | --- | --- | --- | --- |
| 1 | O 1 | 0.0000 −0.0000 −0.0200 | 3.26 | 17.155 | 14 |
| 2 | O 1 | 0.0000 −0.0190 −0.0064 | 2.48 | 12.129 | 14 |
| 3 | O 1 | −0.0164 −0.0095 0.0064 | 1.99 | 10.809 | 14 |
| 4 | O 9 | 0.0000 −0.0000 −0.0200 | 2.08 | 10.165 | 14 |
| 5 | O 9 | 0.0000 −0.0190 −0.0064 | 3.47 | 18.306 | 14 |
| 6 | O 9 | −0.0164 −0.0095 0.0064 | 2.50 | 14.126 | 14 |
| 7 | Al 49 | 0.0000 −0.0190 −0.0064 | 3.48 | 18.369 | 14 |
| 8 | Al 53 | 0.0000 −0.0190 −0.0064 | 3.77 | 19.772 | 14 |
| 9 | Sc 57 | 0.0000 −0.0000 −0.0200 | 3.04 | 16.904 | 14 |
| 10 | Sc 57 | 0.0000 −0.0190 −0.0064 | 3.45 | 18.301 | 14 |
| 11 | Sc 57 | −0.0164 −0.0095 0.0064 | 3.41 | 16.958 | 14 |
| 12 | O 1 | −0.0000 0.0000 0.0200 | 3.33 | 17.684 | 14 |
| 13 | O 1 | −0.0000 0.0190 0.0064 | 2.02 | 12.240 | 14 |
| 14 | O 1 | 0.0164 0.0095 −0.0064 | 1.98 | 10.907 | 14 |
| 15 | O 9 | −0.0000 0.0000 0.0200 | 1.56 | 9.888 | 14 |
| 16 | O 9 | −0.0000 0.0190 0.0064 | 3.43 | 18.091 | 14 |
| 17 | O 9 | 0.0164 0.0095 −0.0064 | 2.71 | 13.851 | 14 |
| 18 | Sc 57 | −0.0000 0.0000 0.0200 | 3.50 | 17.718 | 14 |
| 19 | Sc 57 | −0.0000 0.0190 0.0064 | 3.49 | 18.251 | 14 |
| 20 | Sc 57 | 0.0164 0.0095 −0.0064 | 3.06 | 17.280 | 14 |
| 21 | Al 49 | −0.0000 0.0190 0.0064 | 3.48 | 18.369 | 14 |
| 22 | Al 53 | −0.0000 0.0190 0.0064 | 3.77 | 19.772 | 14 |

## The run that the report quotes

```
DAV:   8    -0.958939805502E+03    0.88887E-04   -0.87696E-04  1368   0.126E-01    0.147E-01
DAV:   9    -0.958939462890E+03    0.34261E-03   -0.13677E-03  1288   0.160E-01    0.379E-02
DAV:  10    -0.958939473639E+03   -0.10749E-04   -0.24954E-04  1296   0.720E-02    0.249E-02
DAV:  11    -0.958939483401E+03   -0.97616E-05   -0.16765E-04  1088   0.456E-02    0.157E-02
DAV:  12    -0.958939478965E+03    0.44353E-05   -0.11761E-05   736   0.206E-02    0.125E-02
DAV:  13    -0.958939473828E+03    0.51371E-05   -0.28919E-05  1064   0.253E-02    0.267E-03
DAV:  14    -0.958939473219E+03    0.60955E-06   -0.24362E-06   576   0.124E-02
   1 F= -.95893947E+03 E0= -.95893947E+03  d E =-.697413E-16
```

```
  FREE ENERGIE OF THE ION-ELECTRON SYSTEM (eV)
  ---------------------------------------------------
  free  energy   TOTEN  =      -958.93947322 eV

  energy  without entropy=     -958.93947322  energy(sigma->0) =     -958.93947322
 POSITION                                       TOTAL-FORCE (eV/Angst)
 -----------------------------------------------------------------------------------
     -2.69584     -7.30694     -9.07059         0.002268      0.010141      0.009230
     -7.02655     -9.80727     -2.35849        -0.005355      0.004011      0.000116
     -7.02655     -4.80660     -5.71454        -0.004347      0.017388     -0.002150
     -2.69584     -2.30626     -2.35849        -0.010887      0.015858      0.004571
     -3.68135    -10.98881     -7.70967        -0.016956      0.004217      0.003962
     -8.01206    -13.48914     -0.99756        -0.014519      0.003696     -0.011953
     -8.01206     -8.48847     -4.35361        -0.013634     -0.009015     -0.008618
     -3.68135     -5.98813     -0.99756        -0.012491      0.003445      0.002170
     -0.91647     -8.81834     -7.22655        -0.015774      0.062481      0.044147
     -5.24718    -11.31868    -10.58261        -0.005078     -0.004943      0.011679
     -5.24718     -6.31800     -3.87050         0.009380      0.002152      0.008668
     -0.91647     -3.81767    -10.58261        -0.003015     -0.005797      0.014000
     -7.67591    -11.32015     -4.35361         0.003671     -0.002437     -0.003006
     -3.34520     -8.81982    -11.06572         0.009837      0.015781     -0.002626
     -3.34520     -3.81914     -4.35361         0.004373      0.009276     -0.000593
     -7.67591     -6.31948     -7.70967         0.010959      0.013881     -0.000228
     -0.56628     -1.38519     -3.87050         0.005494      0.055778      0.018865
     -4.89699     -3.88553     -7.22655         0.000259     -0.000885      0.011904
     -4.89699     -8.88620     -3.87050         0.009173     -0.005225      0.009343
     -0.56628     -6.38586    -10.58261         0.006724     -0.004309      0.017212
     -1.48275    -10.20353     -9.55371         0.008030      0.047005      0.005646
     -5.81346    -12.70387     -2.84160        -0.007634     -0.005697     -0.015419
     -5.81346     -7.70319     -6.19765         0.004377     -0.003292     -0.015059
     -1.48275     -5.20286     -2.84160         0.001638     -0.008564     -0.011527
     -7.17867     -4.79849     -0.51445         0.005734      0.052198      0.032574
     -2.84796     -2.29815     -7.22655        -0.010061     -0.000680      0.011252
     -2.84796     -7.29883     -3.87050         0.001879      0.001769      0.011617
     -7.17867     -9.79917     -7.22655        -0.000915     -0.003460      0.015152
     -8.09514    -13.61683     -6.19765         0.001040      0.058895     -0.010403
     -3.76443    -11.11650     -2.84160        -0.005391     -0.000643     -0.014756
     -3.76443     -6.11582     -6.19765         0.003506     -0.004994     -0.017308
     -8.09514     -8.61616      0.51445         0.001090     -0.004108     -0.009469
     -0.98551     -3.68187     -5.71454        -0.013251     -0.023442     -0.000753
     -5.31622     -6.18221      0.99756        -0.007155     -0.005423     -0.000316
     -5.31622    -11.18288     -5.71454        -0.012647     -0.011859      0.001713
     -0.98551     -8.68254     -2.35849        -0.006076     -0.007225      0.002032
     -7.74495     -6.18368     -2.84160        -0.006981      0.059609      0.010069
     -3.41424     -3.68334      0.51445        -0.001985     -0.000353     -0.014974
     -3.41424     -8.68402     -6.19765         0.012439      0.006682     -0.018012
     -7.74495    -11.18435      0.51445         0.000017     -0.001270     -0.012703
     -4.98008     -4.01322     -2.35849         0.009641     -0.000251      0.006248
     -0.64936     -1.51288     -9.07059         0.012034     -0.000915     -0.009534
     -0.64936     -6.51355     -5.71454         0.012986     -0.013517     -0.006339
     -4.98008     -9.01389     -9.07059         0.014083     -0.001084      0.004454
     -5.96558     -7.69508     -0.99756         0.011040     -0.014812      0.006635
     -1.63487     -5.19475     -7.70967         0.003557     -0.020934     -0.002392
     -1.63487    -10.19542     -4.35361         0.004513     -0.007572     -0.004652
     -5.96558    -12.69576     -7.70967        -0.002004     -0.009125      0.002002
      0.00000     -0.00000      0.00000        -0.000223     -0.008952      0.005152
     -4.33071     -2.50034     -3.35605         0.005486      0.000442     -0.001425
     -4.33071     -7.50101     -0.00000        -0.007076     -0.003710     -0.005623
      0.00000     -5.00067     -6.71210         0.000287      0.016026      0.003358
      0.00000     -9.98239     -8.38377         0.000195     -0.368361     -0.145286
     -4.33071     -2.50034      1.67803         0.005270      0.002375      0.005901
     -4.33071     -7.50101     -5.03408        -0.005469      0.002447      0.005555
      0.00000     -5.00067     -1.67803         0.000176      0.005195     -0.003994
     -2.13836    -10.31882     -6.32800         0.003403     -0.049229     -0.005571
     -6.46907    -12.81916     -9.68405         0.011299      0.002259     -0.007948
     -6.46907     -7.81848     -2.97195        -0.018117      0.033346     -0.003860
     -2.13836     -5.31815     -9.68405         0.006947      0.007806     -0.010788
     -7.86718    -12.99141     -2.97195         0.033512      0.031076      0.044587
     -3.53647    -10.49108     -9.68405         0.012321     -0.008685     -0.008684
     -3.53647     -5.49040     -2.97195        -0.004585     -0.007903     -0.011793
     -7.86718     -7.99074     -6.32800        -0.005135     -0.003569     -0.001919
     -1.34412     -8.30821    -10.45226        -0.023316     -0.019958     -0.018274
     -5.67483    -10.80855     -3.74016         0.010431      0.002749      0.011756
     -5.67483     -5.80788     -7.09621         0.001939     -0.006453      0.010884
     -1.34412     -3.30754     -3.74016         0.017541      0.018712      0.000579
     -7.31730     -6.69381      0.38410        -0.033862     -0.008169     -0.035202
     -2.98659     -4.19347     -6.32800        -0.000196      0.014298     -0.005476
     -2.98659     -9.19415     -2.97195        -0.008446      0.004944     -0.006292
     -7.31730    -11.69448     -6.32800         0.007168      0.030275     -0.016983
     -0.79424     -2.01061     -7.09621         0.037848      0.044989      0.059795
     -5.12495     -4.51095     -0.38410         0.017041      0.005928      0.008479
     -5.12495     -9.51162     -7.09621         0.000146      0.006980      0.005200
     -0.79424     -7.01128     -3.74016        -0.000198      0.011044      0.015203
     -6.52306     -4.68320     -3.74016        -0.012392     -0.052345      0.011712
     -2.19235     -2.18286     -0.38410        -0.003905     -0.000838      0.008933
     -2.19235     -7.18354     -7.09621        -0.033478      0.030283      0.013267
     -6.52306     -9.68388     -0.38410        -0.008198      0.004568      0.006285
 -----------------------------------------------------------------------------------
    total drift:                                0.000271     -0.000015     -0.000304
```

## Frequencies at the wave vectors that the supercell holds, in THz

(0.500, 0.000, 0.500): 4.59 4.79 5.00 5.34 5.40 5.64 5.76 6.20 6.95 7.06 7.85 7.97 8.23 8.62 8.66 8.99 9.03 9.33 9.59 9.68 9.81 10.17 10.34 10.51 10.74 10.81 11.00 11.13 11.54 11.86 12.00 12.39 12.39 12.63 12.86 13.27 13.36 13.76 14.20 14.39 14.45 14.59 15.00 15.08 15.55 15.73 15.74 16.14 17.24 17.57 17.92 18.33 19.03 19.09 19.26 19.87 21.15 21.71 21.82 22.28

Further known sources of error: the phonons' missing dipole–dipole term.
